# Phonons of S11 in DFT: Lu3B8Sb5O24

Calculated with VASP (r²SCAN+rVV10) and phonopy.

## The displacements

| Run | Atom | Displacement (Å) | Energy above the undisplaced cell (meV) | Restoring force over displacement (eV/Å²) | Electronic steps |
| --- | --- | --- | --- | --- | --- |
| 1 | B 1 | −0.0117 0.0162 −0.0000 | 7.52 | 39.657 | 27 |
| 2 | B 1 | 0.0000 0.0121 −0.0159 | 8.36 | 42.629 | 24 |
| 3 | B 1 | −0.0162 −0.0118 −0.0000 | 4.00 | 21.483 | 22 |
| 4 | B 3 | −0.0117 0.0162 −0.0000 | 10.76 | 52.745 | 20 |
| 5 | B 3 | 0.0000 0.0121 −0.0159 | 9.77 | 49.067 | 28 |
| 6 | B 3 | −0.0162 −0.0118 −0.0000 | 3.68 | 18.692 | 23 |
| 7 | B 5 | −0.0117 0.0162 −0.0000 | 7.41 | 41.172 | 23 |
| 8 | B 5 | 0.0000 0.0121 −0.0159 | 9.64 | 51.480 | 42 |
| 9 | B 5 | −0.0162 −0.0118 −0.0000 | 4.96 | 24.911 | 22 |
| 10 | B 7 | −0.0117 0.0162 −0.0000 | 9.19 | 46.407 | 22 |
| 11 | B 7 | 0.0000 0.0121 −0.0159 | 8.64 | 42.251 | 21 |
| 12 | B 7 | −0.0162 −0.0118 −0.0000 | 5.63 | 29.281 | 22 |
| 13 | B 9 | −0.0117 0.0162 −0.0000 | 9.23 | 47.909 | 42 |
| 14 | B 9 | 0.0000 0.0121 −0.0159 | 8.86 | 45.560 | 23 |
| 15 | B 9 | −0.0162 −0.0118 −0.0000 | 5.40 | 26.498 | 22 |
| 16 | B 11 | −0.0117 0.0162 −0.0000 | 9.35 | 48.140 | 36 |
| 17 | B 11 | 0.0000 0.0121 −0.0159 | 11.17 | 56.057 | 25 |
| 18 | B 11 | −0.0162 −0.0118 −0.0000 | 3.55 | 18.309 | 22 |
| 19 | B 13 | −0.0117 0.0162 −0.0000 | 9.01 | 44.719 | 38 |
| 20 | B 13 | 0.0000 0.0121 −0.0159 | 9.61 | 44.882 | 40 |
| 21 | B 13 | −0.0162 −0.0118 −0.0000 | 4.41 | 25.541 | 25 |
| 22 | B 15 | −0.0117 0.0162 −0.0000 | 7.28 | 37.421 | 40 |
| 23 | B 15 | 0.0000 0.0121 −0.0159 | 8.34 | 41.520 | 29 |
| 24 | B 15 | −0.0162 −0.0118 −0.0000 | 6.93 | 32.607 | 22 |
| 25 | O 17 | −0.0117 0.0162 −0.0000 | 5.07 | 23.697 | 33 |
| 26 | O 17 | 0.0000 0.0121 −0.0159 | 9.69 | 50.149 | 28 |
| 27 | O 17 | −0.0162 −0.0118 −0.0000 | 2.84 | 12.559 | 23 |
| 28 | O 19 | −0.0117 0.0162 −0.0000 | 1.39 | 7.286 | 40 |
| 29 | O 19 | 0.0000 0.0121 −0.0159 | 6.88 | 34.613 | 25 |
| 30 | O 19 | −0.0162 −0.0118 −0.0000 | 4.58 | 25.813 | 23 |
| 31 | O 21 | −0.0117 0.0162 −0.0000 | 3.53 | 16.715 | 20 |
| 32 | O 21 | 0.0000 0.0121 −0.0159 | 3.92 | 20.836 | 28 |
| 33 | O 21 | −0.0162 −0.0118 −0.0000 | 3.63 | 20.799 | 24 |
| 34 | O 23 | −0.0117 0.0162 −0.0000 | 3.80 | 19.624 | 35 |
| 35 | O 23 | 0.0000 0.0121 −0.0159 | 2.49 | 14.596 | 24 |
| 36 | O 23 | −0.0162 −0.0118 −0.0000 | 2.55 | 15.382 | 34 |
| 37 | O 25 | −0.0117 0.0162 −0.0000 | 4.10 | 17.861 | 22 |
| 38 | O 25 | 0.0000 0.0121 −0.0159 | 6.27 | 30.824 | 34 |
| 39 | O 25 | −0.0162 −0.0118 −0.0000 | 1.80 | 7.322 | 27 |
| 40 | O 27 | −0.0117 0.0162 −0.0000 | 3.40 | 18.362 | 20 |
| 41 | O 27 | 0.0000 0.0121 −0.0159 | 2.32 | 16.737 | 29 |
| 42 | O 27 | −0.0162 −0.0118 −0.0000 | 2.76 | 10.825 | 30 |
| 43 | O 29 | −0.0117 0.0162 −0.0000 | 8.29 | 41.778 | 33 |
| 44 | O 29 | 0.0000 0.0121 −0.0159 | 3.51 | 18.793 | 23 |
| 45 | O 29 | −0.0162 −0.0118 −0.0000 | 2.03 | 9.911 | 31 |
| 46 | O 31 | −0.0117 0.0162 −0.0000 | 6.62 | 30.744 | 23 |
| 47 | O 31 | 0.0000 0.0121 −0.0159 | 4.20 | 19.095 | 66 |
| 48 | O 31 | −0.0162 −0.0118 −0.0000 | 0.22 | 9.264 | 40 |
| 49 | O 33 | −0.0117 0.0162 −0.0000 | 6.99 | 36.419 | 21 |
| 50 | O 33 | 0.0000 0.0121 −0.0159 | 2.88 | 16.033 | 29 |
| 51 | O 33 | −0.0162 −0.0118 −0.0000 | 1.56 | 7.933 | 23 |
| 52 | O 35 | −0.0117 0.0162 −0.0000 | 4.26 | 19.557 | 21 |
| 53 | O 35 | 0.0000 0.0121 −0.0159 | 4.82 | 20.085 | 40 |
| 54 | O 35 | −0.0162 −0.0118 −0.0000 | 1.13 | 5.920 | 21 |
| 55 | O 37 | −0.0117 0.0162 −0.0000 | 6.03 | 30.992 | 26 |
| 56 | O 37 | 0.0000 0.0121 −0.0159 | 4.23 | 20.359 | 23 |
| 57 | O 37 | −0.0162 −0.0118 −0.0000 | 1.37 | 8.335 | 22 |
| 58 | O 39 | −0.0117 0.0162 −0.0000 | 3.28 | 18.893 | 21 |
| 59 | O 39 | 0.0000 0.0121 −0.0159 | 6.75 | 30.996 | 5 |
| 60 | O 39 | −0.0162 −0.0118 −0.0000 | 2.67 | 15.297 | 23 |
| 61 | O 41 | −0.0117 0.0162 −0.0000 | 4.32 | 21.729 | 31 |
| 62 | O 41 | 0.0000 0.0121 −0.0159 | 8.05 | 42.578 | 23 |
| 63 | O 41 | −0.0162 −0.0118 −0.0000 | 2.41 | 10.529 | 25 |
| 64 | O 43 | −0.0117 0.0162 −0.0000 | 3.23 | 16.234 | 23 |
| 65 | O 43 | 0.0000 0.0121 −0.0159 | 9.25 | 46.754 | 22 |
| 66 | O 43 | −0.0162 −0.0118 −0.0000 | 2.38 | 12.816 | 21 |
| 67 | O 45 | −0.0117 0.0162 −0.0000 | 4.18 | 18.749 | 22 |
| 68 | O 45 | 0.0000 0.0121 −0.0159 | 3.11 | 16.308 | 23 |
| 69 | O 45 | −0.0162 −0.0118 −0.0000 | 2.52 | 13.899 | 22 |
| 70 | O 47 | −0.0117 0.0162 −0.0000 | 3.10 | 15.077 | 23 |
| 71 | O 47 | 0.0000 0.0121 −0.0159 | 3.75 | 20.206 | 22 |
| 72 | O 47 | −0.0162 −0.0118 −0.0000 | 4.44 | 22.993 | 22 |
| 73 | O 49 | −0.0117 0.0162 −0.0000 | 7.27 | 37.238 | 27 |
| 74 | O 49 | 0.0000 0.0121 −0.0159 | 4.60 | 21.079 | 27 |
| 75 | O 49 | −0.0162 −0.0118 −0.0000 | 1.44 | 7.355 | 23 |
| 76 | O 51 | −0.0117 0.0162 −0.0000 | 5.13 | 25.143 | 26 |
| 77 | O 51 | 0.0000 0.0121 −0.0159 | 4.02 | 17.824 | 26 |
| 78 | O 51 | −0.0162 −0.0118 −0.0000 | 3.66 | 18.331 | 24 |
| 79 | O 53 | −0.0117 0.0162 −0.0000 | 3.72 | 16.452 | 23 |
| 80 | O 53 | 0.0000 0.0121 −0.0159 | 5.95 | 32.218 | 46 |
| 81 | O 53 | −0.0162 −0.0118 −0.0000 | 3.84 | 15.269 | 24 |
| 82 | O 55 | −0.0117 0.0162 −0.0000 | 3.65 | 18.467 | 19 |
| 83 | O 55 | 0.0000 0.0121 −0.0159 | 4.74 | 23.409 | 40 |
| 84 | O 55 | −0.0162 −0.0118 −0.0000 | 1.35 | 6.687 | 25 |
| 85 | O 57 | −0.0117 0.0162 −0.0000 | 8.51 | 43.013 | 30 |
| 86 | O 57 | 0.0000 0.0121 −0.0159 | 3.56 | 17.540 | 29 |
| 87 | O 57 | −0.0162 −0.0118 −0.0000 | 2.07 | 8.591 | 24 |
| 88 | O 59 | −0.0117 0.0162 −0.0000 | 4.79 | 24.107 | 25 |
| 89 | O 59 | 0.0000 0.0121 −0.0159 | 2.83 | 14.324 | 22 |
| 90 | O 59 | −0.0162 −0.0118 −0.0000 | 2.18 | 10.799 | 22 |
| 91 | O 61 | −0.0117 0.0162 −0.0000 | 6.07 | 30.524 | 21 |
| 92 | O 61 | 0.0000 0.0121 −0.0159 | 3.37 | 16.660 | 22 |
| 93 | O 61 | −0.0162 −0.0118 −0.0000 | 0.96 | 7.489 | 23 |
| 94 | O 63 | −0.0117 0.0162 −0.0000 | 3.39 | 17.738 | 23 |
| 95 | O 63 | 0.0000 0.0121 −0.0159 | 7.12 | 32.541 | 24 |
| 96 | O 63 | −0.0162 −0.0118 −0.0000 | 2.54 | 14.754 | 20 |
| 97 | Sb 65 | −0.0117 0.0162 −0.0000 | 3.05 | 18.220 | 22 |
| 98 | Sb 65 | 0.0000 0.0121 −0.0159 | 3.55 | 21.267 | 26 |
| 99 | Sb 65 | −0.0162 −0.0118 −0.0000 | 2.49 | 15.866 | 29 |
| 100 | Sb 67 | −0.0117 0.0162 −0.0000 | 2.35 | 13.688 | 71 |
| 101 | Sb 67 | 0.0000 0.0121 −0.0159 | 3.45 | 19.062 | 23 |
| 102 | Sb 67 | −0.0162 −0.0118 −0.0000 | 3.75 | 17.750 | 22 |
| 103 | Sb 69 | −0.0117 0.0162 −0.0000 | 3.52 | 17.842 | 30 |
| 104 | Sb 69 | 0.0000 0.0121 −0.0159 | 2.84 | 14.286 | 21 |
| 105 | Sb 69 | −0.0162 −0.0118 −0.0000 | 3.15 | 14.182 | 24 |
| 106 | Sb 71 | −0.0117 0.0162 −0.0000 | 2.45 | 12.623 | 34 |
| 107 | Sb 71 | 0.0000 0.0121 −0.0159 | 3.30 | 18.621 | 24 |
| 108 | Sb 71 | −0.0162 −0.0118 −0.0000 | 3.41 | 15.410 | 26 |
| 109 | Sb 73 | −0.0117 0.0162 −0.0000 | 3.04 | 18.534 | 23 |
| 110 | Sb 73 | 0.0000 0.0121 −0.0159 | 3.65 | 19.926 | 21 |
| 111 | Sb 73 | −0.0162 −0.0118 −0.0000 | 3.12 | 15.964 | 36 |
| 112 | Lu 75 | −0.0117 0.0162 −0.0000 | 2.30 | 13.654 | 22 |
| 113 | Lu 75 | 0.0000 0.0121 −0.0159 | 2.00 | 12.489 | 21 |
| 114 | Lu 75 | −0.0162 −0.0118 −0.0000 | 3.03 | 15.854 | 23 |
| 115 | Lu 77 | −0.0117 0.0162 −0.0000 | 2.42 | 13.863 | 22 |
| 116 | Lu 77 | 0.0000 0.0121 −0.0159 | 2.21 | 14.866 | 32 |
| 117 | Lu 77 | −0.0162 −0.0118 −0.0000 | 3.05 | 14.490 | 40 |
| 118 | Lu 79 | −0.0117 0.0162 −0.0000 | 2.44 | 14.310 | 24 |
| 119 | Lu 79 | 0.0000 0.0121 −0.0159 | 1.94 | 12.756 | 25 |
| 120 | Lu 79 | −0.0162 −0.0118 −0.0000 | 2.32 | 14.242 | 38 |
| 121 | B 1 | 0.0117 −0.0162 0.0000 | 8.64 | 42.047 | 20 |
| 122 | B 1 | −0.0000 −0.0121 0.0159 | 7.99 | 39.609 | 23 |
| 123 | B 1 | 0.0162 0.0118 0.0000 | 4.16 | 21.515 | 24 |
| 124 | B 3 | 0.0117 −0.0162 0.0000 | 9.71 | 49.779 | 22 |
| 125 | B 3 | −0.0000 −0.0121 0.0159 | 10.54 | 52.475 | 21 |
| 126 | B 3 | 0.0162 0.0118 0.0000 | 3.78 | 18.768 | 24 |
| 127 | B 5 | 0.0117 −0.0162 0.0000 | 8.35 | 38.391 | 22 |
| 128 | B 5 | −0.0000 −0.0121 0.0159 | 11.02 | 55.520 | 44 |
| 129 | B 5 | 0.0162 0.0118 0.0000 | 4.79 | 24.827 | 41 |
| 130 | B 7 | 0.0117 −0.0162 0.0000 | 9.05 | 49.694 | 26 |
| 131 | B 7 | −0.0000 −0.0121 0.0159 | 7.60 | 38.967 | 21 |
| 132 | B 7 | 0.0162 0.0118 0.0000 | 5.73 | 28.304 | 24 |
| 133 | B 9 | 0.0117 −0.0162 0.0000 | 9.87 | 51.612 | 27 |
| 134 | B 9 | −0.0000 −0.0121 0.0159 | 8.67 | 42.111 | 22 |
| 135 | B 9 | 0.0162 0.0118 0.0000 | 5.04 | 25.815 | 24 |
| 137 | B 11 | −0.0000 −0.0121 0.0159 | 11.82 | 59.742 | 22 |
| 138 | B 11 | 0.0162 0.0118 0.0000 | 3.74 | 18.538 | 23 |
| 139 | B 13 | 0.0117 −0.0162 0.0000 | 9.20 | 47.651 | 25 |
| 140 | B 13 | −0.0000 −0.0121 0.0159 | 5.12 | 41.634 | 40 |
| 141 | B 13 | 0.0162 0.0118 0.0000 | 5.48 | 25.275 | 20 |
| 142 | B 15 | 0.0117 −0.0162 0.0000 | 7.25 | 36.189 | 42 |
| 143 | B 15 | −0.0000 −0.0121 0.0159 | 8.68 | 44.238 | 26 |
| 144 | B 15 | 0.0162 0.0118 0.0000 | 5.73 | 32.346 | 28 |
| 145 | O 17 | 0.0117 −0.0162 0.0000 | 3.81 | 22.456 | 22 |
| 146 | O 17 | −0.0000 −0.0121 0.0159 | 9.34 | 45.406 | 25 |
| 147 | O 17 | 0.0162 0.0118 0.0000 | 1.97 | 11.823 | 22 |
| 148 | O 19 | 0.0117 −0.0162 0.0000 | 1.42 | 7.530 | 43 |
| 149 | O 19 | −0.0000 −0.0121 0.0159 | 6.38 | 31.650 | 22 |
| 150 | O 19 | 0.0162 0.0118 0.0000 | 5.54 | 25.798 | 31 |
| 151 | O 21 | 0.0117 −0.0162 0.0000 | 3.06 | 16.923 | 22 |
| 152 | O 21 | −0.0000 −0.0121 0.0159 | 4.06 | 21.363 | 23 |
| 153 | O 21 | 0.0162 0.0118 0.0000 | 4.60 | 20.477 | 25 |
| 154 | O 23 | 0.0117 −0.0162 0.0000 | 3.42 | 20.105 | 32 |
| 155 | O 23 | −0.0000 −0.0121 0.0159 | 3.26 | 14.432 | 22 |
| 156 | O 23 | 0.0162 0.0118 0.0000 | 2.99 | 15.363 | 28 |
| 157 | O 25 | 0.0117 −0.0162 0.0000 | 2.86 | 17.148 | 21 |
| 158 | O 25 | −0.0000 −0.0121 0.0159 | 5.56 | 34.012 | 24 |
| 159 | O 25 | 0.0162 0.0118 0.0000 | 1.10 | 7.403 | 23 |
| 160 | O 27 | 0.0117 −0.0162 0.0000 | 3.56 | 18.241 | 24 |
| 161 | O 27 | −0.0000 −0.0121 0.0159 | 3.57 | 16.695 | 21 |
| 162 | O 27 | 0.0162 0.0118 0.0000 | 1.65 | 11.480 | 23 |
| 163 | O 29 | 0.0117 −0.0162 0.0000 | 7.49 | 37.701 | 20 |
| 164 | O 29 | −0.0000 −0.0121 0.0159 | 3.86 | 19.050 | 21 |
| 165 | O 29 | 0.0162 0.0118 0.0000 | 1.38 | 10.088 | 35 |
| 166 | O 31 | 0.0117 −0.0162 0.0000 | 6.26 | 33.638 | 22 |
| 167 | O 31 | −0.0000 −0.0121 0.0159 | 3.20 | 19.799 | 75 |
| 168 | O 31 | 0.0162 0.0118 0.0000 | 2.56 | 9.610 | 43 |
| 169 | O 33 | 0.0117 −0.0162 0.0000 | 8.20 | 40.382 | 24 |
| 170 | O 33 | −0.0000 −0.0121 0.0159 | 3.31 | 15.897 | 22 |
| 171 | O 33 | 0.0162 0.0118 0.0000 | 1.62 | 8.135 | 22 |
| 172 | O 35 | 0.0117 −0.0162 0.0000 | 3.52 | 20.010 | 25 |
| 173 | O 35 | −0.0000 −0.0121 0.0159 | 1.68 | 20.425 | 40 |
| 174 | O 35 | 0.0162 0.0118 0.0000 | 1.21 | 5.955 | 44 |
| 175 | O 37 | 0.0117 −0.0162 0.0000 | 5.71 | 28.306 | 24 |
| 176 | O 37 | −0.0000 −0.0121 0.0159 | 3.88 | 21.067 | 24 |
| 177 | O 37 | 0.0162 0.0118 0.0000 | 1.88 | 8.374 | 23 |
| 178 | O 39 | 0.0117 −0.0162 0.0000 | 4.26 | 19.052 | 22 |
| 179 | O 39 | −0.0000 −0.0121 0.0159 | 5.91 | 34.515 | 34 |
| 180 | O 39 | 0.0162 0.0118 0.0000 | 3.49 | 15.569 | 26 |
| 181 | O 41 | 0.0117 −0.0162 0.0000 | 3.70 | 20.744 | 29 |
| 182 | O 41 | −0.0000 −0.0121 0.0159 | 7.66 | 38.344 | 42 |
| 183 | O 41 | 0.0162 0.0118 0.0000 | 1.65 | 9.904 | 21 |
| 184 | O 43 | 0.0117 −0.0162 0.0000 | 3.10 | 16.433 | 24 |
| 185 | O 43 | −0.0000 −0.0121 0.0159 | 8.35 | 42.018 | 21 |
| 186 | O 43 | 0.0162 0.0118 0.0000 | 2.70 | 12.761 | 28 |
| 187 | O 45 | 0.0117 −0.0162 0.0000 | 3.37 | 19.250 | 23 |
| 188 | O 45 | −0.0000 −0.0121 0.0159 | 3.39 | 16.415 | 24 |
| 189 | O 45 | 0.0162 0.0118 0.0000 | 2.91 | 13.589 | 30 |
| 190 | O 47 | 0.0117 −0.0162 0.0000 | 2.71 | 14.959 | 42 |
| 191 | O 47 | −0.0000 −0.0121 0.0159 | 4.34 | 20.708 | 31 |
| 192 | O 47 | 0.0162 0.0118 0.0000 | 4.56 | 23.050 | 31 |
| 193 | O 49 | 0.0117 −0.0162 0.0000 | 6.85 | 33.709 | 23 |
| 194 | O 49 | −0.0000 −0.0121 0.0159 | 3.89 | 21.465 | 25 |
| 195 | O 49 | 0.0162 0.0118 0.0000 | 1.59 | 7.562 | 23 |
| 196 | O 51 | 0.0117 −0.0162 0.0000 | 5.18 | 26.681 | 24 |
| 197 | O 51 | −0.0000 −0.0121 0.0159 | 3.25 | 18.153 | 23 |
| 198 | O 51 | 0.0162 0.0118 0.0000 | 3.38 | 17.810 | 23 |
| 199 | O 53 | 0.0117 −0.0162 0.0000 | 2.93 | 16.429 | 29 |
| 200 | O 53 | −0.0000 −0.0121 0.0159 | 7.22 | 35.775 | 40 |
| 201 | O 53 | 0.0162 0.0118 0.0000 | 2.34 | 16.293 | 25 |
| 202 | O 55 | 0.0117 −0.0162 0.0000 | 3.42 | 18.946 | 22 |
| 203 | O 55 | −0.0000 −0.0121 0.0159 | 4.78 | 24.353 | 41 |
| 204 | O 55 | 0.0162 0.0118 0.0000 | 0.40 | 6.698 | 24 |
| 205 | O 57 | 0.0117 −0.0162 0.0000 | 7.73 | 38.610 | 21 |
| 206 | O 57 | −0.0000 −0.0121 0.0159 | 3.35 | 17.490 | 26 |
| 207 | O 57 | 0.0162 0.0118 0.0000 | 1.11 | 8.768 | 36 |
| 208 | O 59 | 0.0117 −0.0162 0.0000 | 4.76 | 23.737 | 28 |
| 209 | O 59 | −0.0000 −0.0121 0.0159 | 2.87 | 14.197 | 23 |
| 210 | O 59 | 0.0162 0.0118 0.0000 | 2.21 | 11.276 | 25 |
| 211 | O 61 | 0.0117 −0.0162 0.0000 | 6.42 | 33.579 | 22 |
| 212 | O 61 | −0.0000 −0.0121 0.0159 | 3.13 | 16.596 | 34 |
| 213 | O 61 | 0.0162 0.0118 0.0000 | 2.04 | 7.638 | 21 |
| 214 | O 63 | 0.0117 −0.0162 0.0000 | 3.73 | 17.949 | 27 |
| 215 | O 63 | −0.0000 −0.0121 0.0159 | 6.65 | 36.504 | 21 |
| 216 | O 63 | 0.0162 0.0118 0.0000 | 3.10 | 15.020 | 36 |
| 217 | Sb 65 | 0.0117 −0.0162 0.0000 | 3.92 | 16.970 | 25 |
| 218 | Sb 65 | −0.0000 −0.0121 0.0159 | 4.51 | 19.899 | 23 |
| 219 | Sb 65 | 0.0162 0.0118 0.0000 | 3.41 | 17.000 | 27 |
| 220 | Sb 67 | 0.0117 −0.0162 0.0000 | 2.72 | 14.251 | 41 |
| 221 | Sb 67 | −0.0000 −0.0121 0.0159 | 3.93 | 18.129 | 26 |
| 222 | Sb 67 | 0.0162 0.0118 0.0000 | 3.24 | 18.728 | 31 |
| 223 | Sb 69 | 0.0117 −0.0162 0.0000 | 3.77 | 18.932 | 21 |
| 224 | Sb 69 | −0.0000 −0.0121 0.0159 | 3.06 | 14.816 | 32 |
| 225 | Sb 69 | 0.0162 0.0118 0.0000 | 2.06 | 13.638 | 30 |
| 226 | Sb 71 | 0.0117 −0.0162 0.0000 | 2.82 | 12.861 | 23 |
| 227 | Sb 71 | −0.0000 −0.0121 0.0159 | 3.91 | 17.591 | 21 |
| 228 | Sb 71 | 0.0162 0.0118 0.0000 | 2.92 | 16.274 | 20 |
| 229 | Sb 73 | 0.0117 −0.0162 0.0000 | 3.54 | 17.249 | 37 |
| 230 | Sb 73 | −0.0000 −0.0121 0.0159 | 3.31 | 18.878 | 27 |
| 231 | Sb 73 | 0.0162 0.0118 0.0000 | 3.02 | 14.942 | 23 |
| 232 | Lu 75 | 0.0117 −0.0162 0.0000 | 3.01 | 13.517 | 21 |
| 233 | Lu 75 | −0.0000 −0.0121 0.0159 | 2.81 | 12.389 | 27 |
| 234 | Lu 75 | 0.0162 0.0118 0.0000 | 2.98 | 15.974 | 22 |
| 235 | Lu 77 | 0.0117 −0.0162 0.0000 | 3.22 | 14.147 | 23 |
| 236 | Lu 77 | −0.0000 −0.0121 0.0159 | 3.59 | 14.100 | 29 |
| 237 | Lu 77 | 0.0162 0.0118 0.0000 | 2.16 | 14.942 | 40 |
| 238 | Lu 79 | 0.0117 −0.0162 0.0000 | 3.08 | 13.754 | 30 |
| 239 | Lu 79 | −0.0000 −0.0121 0.0159 | 2.48 | 12.100 | 23 |
| 240 | Lu 79 | 0.0162 0.0118 0.0000 | 3.09 | 13.627 | 95 |

## The run that the report quotes

```
DAV:  14    -0.106869459328E+04   -0.77857E-04   -0.77251E-04  1152   0.111E-01    0.144E-02
DAV:  15    -0.106869463532E+04   -0.42031E-04   -0.41576E-04  1064   0.998E-02    0.141E-02
DAV:  16    -0.106869464185E+04   -0.65387E-05   -0.20176E-04  1040   0.796E-02    0.104E-02
DAV:  17    -0.106869465208E+04   -0.10228E-04   -0.95093E-05   984   0.572E-02    0.530E-03
DAV:  18    -0.106869466018E+04   -0.81007E-05   -0.10568E-04  1016   0.406E-02    0.796E-03
DAV:  19    -0.106869466105E+04   -0.87070E-06   -0.43288E-05   872   0.333E-02    0.445E-03
DAV:  20    -0.106869466283E+04   -0.17813E-05   -0.23803E-05   800   0.226E-02
   1 F= -.10686947E+04 E0= -.10686947E+04  d E =-.123924E-56
```

```
  FREE ENERGIE OF THE ION-ELECTRON SYSTEM (eV)
  ---------------------------------------------------
  free  energy   TOTEN  =     -1068.69466283 eV

  energy  without entropy=    -1068.69466283  energy(sigma->0) =    -1068.69466283
 POSITION                                       TOTAL-FORCE (eV/Angst)
 -----------------------------------------------------------------------------------
     -5.69180      4.71273     -5.47128        -0.000162      0.034820      0.010036
    -13.77050      4.71650     -5.47728        -0.012914      0.024744      0.017166
     -6.81848      1.07338     -5.39911         0.467532     -0.982967      0.069229
     -4.31733      8.75463     -5.39519         0.005333     -0.013661     -0.021512
     -1.19960      4.89164     -5.39055        -0.016273      0.023971      0.010041
     -9.27830      4.89540     -5.39655        -0.023275      0.043014      0.009670
     -8.07427      8.76175     -5.41642        -0.000261     -0.016669      0.012507
    -10.56367      1.06431     -5.42034        -0.002066     -0.015327      0.007007
    -10.53758     -1.86971     -1.63151         0.011641     -0.004970     -0.017402
     -8.04818      5.82773     -1.62759         0.010874     -0.000068     -0.020701
     -4.46482      5.66366     -1.65757        -0.007782      0.004800     -0.000159
     -6.95422     -2.03378     -1.66149        -0.008215      0.009808     -0.010049
     -5.49282      1.99629     -1.67065        -0.013355     -0.030868      0.032467
    -13.57151      2.00005     -1.67666        -0.008081     -0.025257      0.031531
     -1.33123      1.96360     -1.59886         0.013296      0.018721      0.015002
     -9.40993      1.96736     -1.60487         0.008895      0.016575      0.021982
     -4.26698      4.71903     -0.74342         0.022870     -0.013506     -0.006975
     -6.75638     -2.97841     -0.74734         0.018065     -0.013057      0.002681
     -1.87850      1.22202     -0.58043        -0.022799     -0.018106     -0.009752
     -9.95720      1.22578     -0.58644        -0.013077     -0.013130     -0.017889
    -11.59916     -1.77738     -0.73322        -0.015515     -0.026053     -0.005428
     -3.52047     -1.78114     -0.72721        -0.012951     -0.021846     -0.004590
     -6.45969      2.22173     -0.77062        -0.006720      0.015570     -0.015021
     -8.94909     -5.47570     -0.77454        -0.011611      0.020593     -0.012284
     -5.85286      5.16453     -6.77221         0.032019     -0.017955      0.010134
    -13.93155      5.16829     -6.77821         0.029223     -0.013981      0.002717
     -6.25004     12.13517     -6.59744         0.022472      0.011870     -0.002927
     -8.73944      4.43773     -6.60136         0.028366      0.000036     -0.000513
     -6.96936      8.02655     -5.25120         0.027859     -0.004589      0.005677
     -9.45876      0.32911     -5.25512         0.029153      0.012509      0.002253
    -12.07798     -1.44960     -5.36859        -0.017173     -0.034095      0.018028
     -9.58858      6.24784     -5.36467        -0.010210     -0.048269      0.013874
     -7.30667      2.30634     -5.21871        -0.238299      0.538633      0.064997
     -4.81727     10.00378     -5.21479        -0.014561      0.018056     -0.006859
     -6.68227      0.70176     -6.75903        -0.067314      0.092953      0.089221
     -4.19287      8.39920     -6.75512         0.006586     -0.012052      0.034259
     -4.51080      3.98561     -5.28151        -0.017823     -0.010873      0.002481
    -12.58950      3.98937     -5.28751        -0.006954     -0.012806      0.002236
     -8.10349      9.65796     -6.50381        -0.021708      0.010025      0.026019
    -10.59289      1.96052     -6.50773        -0.014299      0.008812      0.030735
     -6.56631      0.12723     -4.43906        -0.102740      0.263162     -0.196543
     -4.07691      7.82467     -4.43514         0.009121     -0.003732     -0.012599
     -1.37699      4.11735     -4.30604         0.006031     -0.016919      0.005996
     -9.45568      4.12112     -4.31205         0.019879     -0.029138      0.006233
     -6.55942      5.04097     -4.48870        -0.006944     -0.038518     -0.015816
     -9.04882     -2.65647     -4.49262        -0.004409     -0.025702     -0.014194
     -3.61902      1.06809     -4.59738         0.007037     -0.001474     -0.022556
    -11.69772      1.07185     -4.60338        -0.000231     -0.007841     -0.024137
     -4.41580      1.16012     -1.48125        -0.004359      0.001441      0.022273
    -12.49450      1.16388     -1.48726        -0.006688     -0.000879      0.015077
    -11.84665     -4.34371     -1.50752         0.014406      0.004048      0.026745
     -9.35725      3.35373     -1.50360         0.018115      0.005839      0.022879
     -5.55281      2.67014     -2.89633         0.017779      0.022025     -0.016890
    -13.63150      2.67390     -2.90233         0.026273      0.017324     -0.008859
     -4.30333      5.41718     -3.01194         0.000729     -0.003929     -0.005404
     -6.79273     -2.28026     -3.01586         0.002684     -0.011827      0.002172
     -9.54814     -2.78347     -1.53205         0.024632     -0.009333      0.014820
     -7.05874      4.91396     -1.52813         0.020621     -0.014590      0.003689
     -6.26796      9.15223     -2.66744         0.010307     -0.005810     -0.013051
     -8.75736      1.45479     -2.67135         0.013163      0.004450     -0.021601
     -4.91497      6.96666     -1.44032        -0.030170     -0.010623     -0.011210
     -7.40437     -0.73078     -1.44424        -0.031063     -0.010966     -0.003019
    -10.55440     -0.99807     -2.71596        -0.013290     -0.002223      0.028261
     -8.06500      6.69937     -2.71204         0.010083     -0.004884      0.032638
    -11.66362      6.54225     -7.36898        -0.027732      0.051620      0.029822
     -3.58492      6.53849     -7.36298        -0.011707      0.020960     -0.015812
     -9.88578     10.19197     -7.44780         0.005765      0.003808     -0.010681
    -12.37518      2.49453     -7.45172        -0.000128      0.013524     -0.013330
    -10.07395     -1.61893     -7.32546         0.015467      0.013666      0.002267
     -7.58455      6.07851     -7.32154         0.007677      0.021051     -0.005092
     -9.98934      7.18844     -3.61337        -0.056271      0.039500     -0.030722
    -12.47874     -0.50899     -3.61729         0.003572      0.020674     -0.003170
     -3.74647      3.49245     -3.50230         0.002758      0.004528     -0.006103
    -11.82517      3.49621     -3.50830        -0.013093      0.012630     -0.008213
     -8.45526      2.21754     -7.22557        -0.041794      0.014162     -0.097403
     -5.96586      9.91498     -7.22165        -0.005476      0.018792     -0.010578
     -8.47943     -0.61777     -3.52398         0.036949      0.018025     -0.046912
     -5.99003      7.07967     -3.52006        -0.009353      0.027856     -0.032193
     -7.66602      3.39336     -3.25121        -0.035591      0.037450      0.052836
    -10.15542     -4.30408     -3.25513        -0.022795      0.006448     -0.009510
 -----------------------------------------------------------------------------------
    total drift:                               -0.004920      0.003747     -0.012594
```

## Frequencies at the wave vectors that the supercell holds, in THz

(0.500, 0.500, 0.500): 1.24 1.63 1.85 1.94 2.05 2.29 2.38 2.54 2.57 2.75 2.88 2.91 3.01 3.13 3.25 3.40 3.54 3.77 3.95 4.07 4.28 4.41 4.48 4.65 4.68 4.81 5.00 5.10 5.17 5.33 5.37 5.53 5.78 5.87 5.88 6.00 6.20 6.49 6.56 6.61 6.76 6.87 6.97 7.11 7.31 7.54 7.62 7.97 8.02 8.15 8.32 8.37 8.46 8.98 9.04 9.40 9.63 9.73 9.88 10.18 10.60 10.88 11.17 11.57 12.27 12.45 12.74 13.05 13.34 13.84 13.97 14.96 16.36 16.80 16.96 17.13 17.45 17.51 17.60 17.76 19.43 19.64 19.87 19.93 20.09 20.41 20.51 20.61 20.86 21.20 21.29 21.44 21.55 21.71 22.06 22.25 27.60 27.72 27.82 27.90 27.98 28.15 28.54 29.01 33.25 34.45 34.70 34.93 35.35 35.68 35.99 36.67 39.03 39.38 39.65 40.14 40.34 40.78 41.08 42.33
